# The study of a defect in HSE06 for F1-1: Na2Li3In2Cu3Ag2Sn4S2O12

Its self-consistent runs, the preliminary ones and those for corrections included. Energies and band edges depend on the cutoff and k-points, and different programs and functionals share no zero. A gap that is reported also takes in k-points off these meshes
| Program | Functional | Cutoff (eV) | Cell | Å³/atom | k-points | Energy (eV) | Band edges on its mesh (eV) | Pressure (GPa) | Largest force (eV/Å) |
| --- | --- | --- | --- | --- | --- | --- | --- | --- | --- |
| Our DFT code | r2scan+rvv10 | 500 | Na2Li3Ag2Cu3In2Sn4O12S2 | 14.093 | 16 | −82693.79760 | 9.1447 9.9539 | −0.175 | 0.0689 |
| Our DFT code | r2scan+rvv10 | 500 | Na2Li3Ag2Cu3In2Sn4O12S2 | 14.077 | 26 | −82693.80006 | 9.1704 9.8615 | 0.001 | 0.0027 |
| Our DFT code | r2scan+rvv10 | 500 | Na2Li3Ag2Cu3In2Sn4O12S2 | 14.077 | 52 | −82693.79966 | 9.1705 9.8615 | 0.001 | 0.0032 |
| Our DFT code | r2scan+rvv10 | 500 | Na2Li3Ag2Cu3In2Sn4O12S2 | 14.077 | 50 | −82693.80015 | 9.1703 9.9007 | 0.001 | 0.0027 |
| Our DFT code | r2scan (the frozen core as stored) | 500 | Na2Li3Ag2Cu3In2Sn4O12S2 | 14.077 | 16 | −82717.36421 | 9.2080 10.0086 | 1.148 | 0.0309 |
| Our DFT code | r2scan (the frozen core as stored) | 500 | Na2Li3Ag2Cu3In2Sn4O12S2 | 14.077 | 50 | −82717.36318 | 9.2081 9.9468 | 1.148 | 0.0310 |
| Our DFT code | r2scan (the frozen core as stored) | 500 | Na2Li3Ag2Cu3In2Sn4O12S2 | 14.077 | 50 | −82717.36318 | 9.2081 9.9468 |  |  |
| Our DFT code | hse06 (the frozen core as stored) | 500 | Na2Li3Ag2Cu3In2Sn4O12S2 | 14.077 | 12 | −82583.73614 | 8.9211 10.0580 |  |  |
| Our DFT code | hse06 (U for its start only, the frozen core as stored) | 500 | Na2Li3Ag2Cu3In2Sn4O12S2 | 14.077 | 12 | −82583.73614 | 8.9211 10.0580 |  |  |
| Our DFT code | r2scan (the frozen core as stored) | 500 | Na2Li3Ag2Cu3In2Sn4O12S2 | 14.077 | 26 | −82717.36310 | 9.2081 9.9063 | 1.148 | 0.0310 |
| VASP | r2scan | 420 | Na2Li3Ag2Cu3In2Sn4O12S2 | 14.077 | 26 | −363.06426 |  | 0.072 | 0.1101 |
| VASP | r2scan+rvv10 | 420 | Na2Li3Ag2Cu3In2Sn4O12S2 | 14.077 | 26 | −356.23466 |  | −0.967 | 0.1008 |
| Our DFT code | r2scan | 500 | Na2Li3Ag2Cu3In2Sn4O12S2 | 14.077 | 16 | −82717.41381 | 9.2081 10.0096 | 1.135 | 0.0289 |
| Our DFT code | r2scan | 500 | Na2Li3Ag2Cu3In2Sn4O12S2 | 14.077 | 50 | −82717.41279 | 9.2082 9.9479 | 1.135 | 0.0284 |
| Our DFT code | r2scan | 500 | Na2Li3Ag2Cu3In2Sn4O12S2 | 14.077 | 28 | −82717.41275 | 9.2082 9.9479 |  |  |
| Our DFT code | r2scan | 500 | Na2Li3Ag2Cu3In2Sn4O12S2 | 14.077 | 50 | −82717.41279 | 9.2082 9.9479 |  |  |

Its other runs
| Program | Run | Functional | Cutoff or basis | Atoms | k-mesh | Charge | Energy (eV) | Levels round the gap (eV) |
| --- | --- | --- | --- | --- | --- | --- | --- | --- |
| VASP | supercell | pbesol | 300 eV | 60 | one point |  | −321.61738 | 4.586 4.676 5.741 6.058 |
| VASP | supercell | pbesol | 300 eV | 59 | one point | -1 | −312.26963 | 4.478 4.681 5.566 5.887 |
| VASP | supercell | pbesol | 300 eV | 59 | one point | -1 | −312.27734 | 4.489 4.686 5.570 5.897 |
| VASP | supercell | pbesol | 300 eV | 59 | one point | -1 | −312.27054 | 4.482 4.685 5.568 5.893 |
| VASP | supercell | pbesol | 300 eV | 59 | one point | -1 | −312.24638 | 4.431 4.543 5.591 5.914 |
| VASP | supercell | pbesol | 300 eV | 59 | one point | -1 | −312.27125 | 4.484 4.683 5.560 5.888 |
| VASP | supercell | pbesol | 300 eV | 59 | one point | -1 | −312.24779 | 4.433 4.551 5.594 5.920 |
| VASP | supercell | pbesol | 300 eV | 59 | one point | -1 | −312.68110 | 4.353 4.604 5.586 5.947 |
| VASP | supercell | pbesol | 300 eV | 59 | one point | -1 | −312.27710 | 4.491 4.687 5.568 5.896 |
| VASP | supercell | pbesol | 300 eV | 59 | one point | -1 | −312.24758 | 4.433 4.551 5.590 5.915 |
| VASP | supercell | pbesol | 300 eV | 59 | one point | +1 | −321.88394 | 3.799 4.282 4.617 5.663 |
| VASP | supercell | pbesol | 300 eV | 59 | one point | +1 | −321.88368 | 3.798 4.284 4.618 5.658 |
| VASP | supercell | pbesol | 300 eV | 59 | one point | +1 | −319.41545 | 4.455 4.643 5.279 5.575 |
| VASP | supercell | pbesol | 300 eV | 59 | one point |  | −317.30243 | 4.270 4.543 5.621 5.976; 3.896 4.335 4.646 5.644 |
| VASP | supercell | pbesol | 300 eV | 59 | one point |  | −317.30163 | 4.275 4.548 5.615 5.970; 3.885 4.341 4.650 5.638 |
| VASP | supercell | pbesol | 300 eV | 59 | one point |  | −317.30294 | 4.269 4.541 5.613 5.972; 3.895 4.335 4.644 5.637 |
| VASP | supercell | r2scan+rvv10 | 420 eV | 60 | one point |  | −712.36691 | 5.272 5.453 6.812 7.065 |
| VASP | supercell | r2scan+rvv10 | 420 eV | 59 | one point | -1 | −696.39180 | 5.041 5.374 6.646 6.972 |
| VASP | supercell | r2scan+rvv10 | 420 eV | 59 | one point | +1 | −704.15850 | 5.170 5.410 6.129 6.642 |
| VASP | supercell | r2scan+rvv10 | 420 eV | 59 | one point |  | −701.82136 | 4.941 5.282 6.661 6.975; 4.603 5.058 5.476 6.696 |
| VASP | supercell distorted for a carrier | pbesol | 300 eV | 59 | one point | -1 | −312.47471 | 4.437 4.700 5.602 5.988 |
| VASP | supercell | pbesol | 300 eV | 60 | one point |  | −321.61552 | 4.582 4.673 5.739 6.055 |
| VASP | supercell | hse06 | 420 eV | 59 | one point |  | −361.94609 | 4.508 4.944 6.867 7.205; 3.960 4.683 5.571 6.923 |
| VASP | supercell | hse06 | 420 eV | 59 | one point | -1 | −356.59815 | 4.599 5.042 6.857 7.202 |
| VASP | supercell | hse06 | 420 eV | 60 | one point |  | −365.61209 | 4.811 5.101 7.018 7.288 |
